# Thermal expansion and heat capacity: Ge2Bi3Sb3F32, polymorph S5

The nominal charges in Ge2Bi3Sb3F32 are Ge +4, Bi +3, Sb +5 and F -1.

Thermal expansion and heat capacity of polymorph S5, from harmonic phonons in the learned potential
| At 300 K | Value | Error bar | The bar covers |
| --- | --- | --- | --- |
| Volume expansion, first order (10⁻⁶/K) | 75.4 | ±15.8 | supercell, mesh and strain; the two theories |
| Volume expansion, quasi-harmonic over volume (10⁻⁶/K) | 59.8 | ±16.3 | the two theories; the fit's range |
| Grüneisen parameter, αBV/Cv | 0.82 | ±0.17 | supercell, mesh and strain; the two theories |
| Cp (J/(K mol of atoms)) | 20.76 | ±0.12 | supercell, mesh and strain; the expansion's bar |
| Vibrational entropy (J/(K mol of atoms)) | 26.27 | ±0.02 | supercell, mesh and strain |
| Static bulk modulus (GPa) | 24.1 | ±0.1 | supercell, mesh and strain |
| Bulk modulus, quasi-harmonic over volume (GPa) | 25.9 | ±2.0 | the fit's range |
| Cp (J/(g K)) | 0.476 | ±0.003 | supercell, mesh and strain; the expansion's bar |
| Debye temperature of the hot limit, from the mean square frequency (K) | 679 | not calculated | nothing |

Linear expansion of S5 at 300 K, to first order (10⁻⁶/K)
| Run | Along a | Along b | Along c | Least principal value | Middle | Greatest |
| --- | --- | --- | --- | --- | --- | --- |
| Main | 4.7 | 66.1 | 10.3 | −69.6 | 45.7 | 99.3 |
| Repeated with other settings | 6.2 | 68.0 | 16.0 | −54.0 | 33.3 | 93.9 |

Against temperature
| T (K) | Volume expansion, first order (10⁻⁶/K) | Volume expansion, quasi-harmonic over volume (10⁻⁶/K) | Cp, first order (J/(g K)) | Bulk modulus, quasi-harmonic over volume (GPa) |
| --- | --- | --- | --- | --- |
| 100 | 56.9 | 47.0 | 0.245 | 26.8 |
| 200 | 70.3 | 57.1 | 0.396 | 26.3 |
| 300 | 75.4 | 59.8 | 0.476 | 25.9 |

Sources of the error bar on the first-order volume expansion of S5, added in quadrature
| Source | Arithmetic | Change (10⁻⁶/K) |
| --- | --- | --- |
| supercell, mesh and strain | 73.27 − 75.44 | −2.17 |
| the two theories | 59.78 − 75.44 | −15.66 |

Limits and warnings
No bar covers anharmonicity beyond the quasi-harmonic level or the functional's error.
With the force constants interpolated between the supercell's own wave vectors, S5 has imaginary modes down to 0.46i THz, which are left out of any sum that meets them. At q = (0, 1/4, 0) in the conventional cell's reciprocal axes, interpolation gives 0.46i THz, and a supercell that holds that wave vector gives 0.21 THz. So that mode is an artefact of the interpolation. False softness tends to overstate the atoms' thermal motion, and makes other values that hang on the lowest modes less sure.
In S5 43% of the rms force at 300 K isn't harmonic, so its values at that temperature and above are rough.
No separate long-range electric term is added to the phonons, so the splitting of longitudinal from transverse optical modes is missing at Γ and rough near it.
Values above room temperature assume that the phase survives.

Wall time and hardware
The relaxation and the phonons at rest, under strain and at each volume, with their tests, in the learned potential, for S5 (40 atoms in the cell): 115 s on one H100 and 20 CPU cores, both shared with up to five other calculations.


The route over volume fits a parabola to the phonons' free energy and entropy. On the same volumes, other polynomials give:
| T (K) | Fit | Volume expansion (10⁻⁶/K) | Bulk modulus (GPa) |
| --- | --- | --- | --- |
| 300 | Parabola, as above | 59.8 | 25.9 |
| 300 | Cubic | 67.9 | 23.5 |
| 300 | Quartic | 65.7 | 23.1 |
So these quasi-harmonic values hang on the fit's order, which no bar covers. The higher orders also follow the noise more, so they
  don't replace the parabola's.